# A search for hops corrected by DFT for F1-1: K6CaPbSe4O12F2

Its self-consistent runs
| Program | Functional | Cutoff (eV) | Cell | Å³/atom | k-points | Energy (eV) | Pressure (GPa) | Largest force (eV/Å) |
| --- | --- | --- | --- | --- | --- | --- | --- | --- |
| VASP | r2scan+rvv10 (charge -1) | 600 | K24Ca4Pb4Se16O48F9 | 16.801 | 1 | −1186.55776 | 0.642 | 0.7615 |
| VASP | r2scan+rvv10 (charge -1) | 600 | K24Ca4Pb4Se16O48F9 | 16.801 | 1 | −1186.61671 | 0.605 | 0.2237 |
| VASP | r2scan+rvv10 (charge -1) | 600 | K24Ca4Pb4Se16O48F9 | 16.801 | 1 | −1186.55035 | 0.578 | 0.8291 |
| VASP | r2scan+rvv10 (charge -1) | 600 | K24Ca4Pb4Se16O48F9 | 16.801 | 1 | −1186.61732 | 0.611 | 0.1617 |
| VASP | r2scan+rvv10 (charge -1) | 600 | K24Ca4Pb4Se16O48F9 | 16.801 | 1 | −1186.36875 | 0.924 | 1.4020 |
| VASP | r2scan+rvv10 (charge -1) | 600 | K24Ca4Pb4Se16O48F9 | 16.801 | 1 | −1186.48408 | 0.737 | 0.2810 |
| VASP | r2scan+rvv10 (charge -1) | 600 | K24Ca4Pb4Se16O48F9 | 16.801 | 1 | −1186.35665 | 0.854 | 1.5132 |
| VASP | r2scan+rvv10 (charge -1) | 600 | K24Ca4Pb4Se16O48F9 | 16.801 | 1 | −1186.48174 | 0.752 | 0.4420 |
| VASP | r2scan+rvv10 (charge -1) | 600 | K24Ca4Pb4Se16O48F9 | 16.801 | 1 | −1185.24235 | 1.135 | 0.7570 |
| VASP | r2scan+rvv10 (charge -1) | 600 | K24Ca4Pb4Se16O48F9 | 16.801 | 1 | −1185.28683 | 0.872 | 0.2094 |
| VASP | r2scan+rvv10 (charge -1) | 600 | K24Ca4Pb4Se16O48F9 | 16.801 | 1 | −1185.29504 | 0.874 | 0.2059 |
| VASP | r2scan+rvv10 (charge -1) | 600 | K24Ca4Pb4Se16O48F9 | 16.801 | 1 | −1185.31708 | 1.263 | 0.7077 |
| VASP | r2scan+rvv10 (charge -1) | 600 | K24Ca4Pb4Se16O48F9 | 16.801 | 1 | −1185.36418 | 1.112 | 0.1468 |
| VASP | r2scan+rvv10 (charge -1) | 600 | K24Ca4Pb4Se16O48F9 | 16.801 | 1 | −1185.37025 | 1.099 | 0.1409 |
| VASP | r2scan+rvv10 (charge -1) | 600 | K24Ca4Pb4Se16O48F9 | 16.801 | 1 | −1185.18085 | 0.640 | 0.8127 |
| VASP | r2scan+rvv10 (charge -1) | 600 | K24Ca4Pb4Se16O48F9 | 16.801 | 1 | −1185.26187 | 0.831 | 0.1238 |
| VASP | r2scan+rvv10 (charge -1) | 600 | K24Ca4Pb4Se16O48F9 | 16.801 | 1 | −1185.24926 | 0.802 | 0.1591 |
| VASP | r2scan+rvv10 (charge -1) | 600 | K24Ca4Pb4Se16O48F9 | 16.801 | 1 | −1185.53528 | 1.295 | 1.0731 |
| VASP | r2scan+rvv10 (charge -1) | 600 | K24Ca4Pb4Se16O48F9 | 16.801 | 1 | −1185.63901 | 1.028 | 0.2005 |
| VASP | r2scan+rvv10 (charge -1) | 600 | K24Ca4Pb4Se16O48F9 | 16.801 | 1 | −1185.65340 | 0.979 | 0.2310 |

Further known sources of error: forms, sites, paths or phases that the search missed.
